# Local structure and the atoms' vibrations: HgXe2F6, polymorph S7

The nominal charges in HgXe2F6 are Hg +2, Xe +2 and F -1.

Local structure and the atoms' vibrations of polymorph S7: near contacts, from the learned potential's harmonic phonons
| Pair | Contacts in the primitive cell | Mean length (Å) | Static variance (Å²) | Thermal σ² at 20 K (Å²) | At 300 K | Range of lengths (Å) | Range of σ² at 300 K |
| --- | --- | --- | --- | --- | --- | --- | --- |
| Xe–F | 24 | 2.000 | 0.0000 | 0.0020 | 0.0024 | 1.991 to 2.021 | 0.0024 to 0.0027 |
| Hg–F | 12 | 2.037 | 0.0012 | 0.0023 | 0.0036 | 1.962 to 2.071 | 0.0021 to 0.0058 |

The atoms' vibrations in S7, where β is the reduced partition function ratio for a nominal isotope one unit heavier than the element's mean mass
| Element | Kinetic energy at 300 K (meV) | Mean force constant (N/m) | 1000 ln β per mass unit at 300 K | At 600 K |
| --- | --- | --- | --- | --- |
| F | 45.26 | 105 | 12.55 | 3.31 |
| Xe | 40.81 | 226 | 0.59 | 0.16 |
| Hg | 40.00 | 207 | 0.23 | 0.06 |

Limits and warnings
The motion is harmonic, so the peaks are symmetric. These values have no error bar of their own.
With the force constants interpolated between the supercell's own wave vectors, S7 has imaginary modes down to 0.33i THz, which are left out of any sum that meets them. At q = (1/2, 1/2, 0) in the conventional cell's reciprocal axes, interpolation gives 0.33i THz, and a supercell that holds that wave vector gives 0.14i THz. So the potential has a weak instability there, and values that hang on the lowest modes are unsure.
In S7 58% of the rms force at 600 K isn't harmonic, so its values at that temperature and above are rough.
For Hg in S7 42% of the rms force isn't harmonic at 300 K, so that element's motion is rough from there.
No separate long-range electric term is added to the phonons, so the splitting of longitudinal from transverse optical modes is missing at Γ and rough near it.
Neutrons are strongly absorbed by natural Hg, and that absorption is left out.

Wall time and hardware
The phonons, the pair distributions and the neutron spectra together, in the learned potential, for S7 (54 atoms in the cell): 119 s on one H100 and 20 CPU cores, both shared with up to five other calculations.
